# Optical properties: CsAlSnAs2, polymorph F2

The nominal charges in CsAlSnAs2 are Cs +1, Al +3, Sn +2 and As -3.

Optical properties of CsAlSnAs2 in polymorph F2
Orderings: F2-5 (P-1), 40 atoms, standing for 52% of the weight at 300 K; F2-1 (P21/m), 20 atoms, standing for 44% of the weight at 300 K
Each share includes any other orderings that were assigned to it
Method: independent electrons in r²SCAN+rVV10, shifted by 0.28 eV to HSE06's gap
Left out: excitons, local fields (not in the ±; a field response has them), transitions that need a phonon, spin–orbit coupling in the spectrum, bands over 20 eV up
Not converged: absorption just above the edge, and so its onset and a film's efficiency


VASP, diagonal of the static dielectric tensor before the shift in ordering F2-5 (P-1) (principal values and birefringence use the whole tensor)
     E(ev)        X           Y           Z
    0.000000    8.943395    8.642787    9.034217

VASP, HSE06's levels at the band edges in ordering F2-5 (P-1) (eV)
 k-point     5 :       0.0000    0.5000    0.5000
  band No.  band energies     occupation
    223       2.7256      2.00000
    224       2.9874      2.00000
    225       4.3414      0.00000
    226       4.4572      0.00000

Direct transitions in r²SCAN+rVV10 in ordering F2-5 (P-1), with oscillator strengths f along x, y, z
lowest: 1.077 eV at (0, 0.5, 0.5), (As p 65% and Sn p 21%) → (As s 31% and Sn p 25%), f = 0.0000, 0.0000, 0.0000
lowest with f ≥ 0.05: 1.199 eV at (0, 0.5, 0.5), (As p 65% and Sn p 21%) → (As p 22%, Sn s 19%, Sn p 17% and As s 14%), f = 0.0005, 2.0504, 1.4087

First and highest prominent peaks of the mean ε₂ below 11 eV in ordering F2-5 (P-1)
4.20 eV: 15.04, As p → As p 19% and As p → Sn p 12%

Highest prominent peak of the loss function below 20 eV in ordering F2-5 (P-1)
19.8 eV: 3.15
the last 2 eV aren't reliable (no local fields, and the bands are running out); highest peak before them, 10.8 eV: 1.24

Colour of daylight after 10 µm in ordering F2-5 (P-1) (CIELAB)
after the shift: L* 0, a* 0, b* 0
with no shift: L* 0, a* 0, b* 0

Weighted means (± is the change between k-meshes, and at least the last digit)
Gap in r²SCAN+rVV10 (eV): 1.08; by ordering 1.08, 1.09
Gap in HSE06 (eV): 1.36 ± 0.01; by ordering 1.35, 1.37
Least direct gap after the shift (eV): 1.36 ± 0.01; by ordering 1.35, 1.37
Gap in HSE06 with r²SCAN's spin–orbit change (eV): 1.34 ± 0.01; by ordering 1.34, 1.35
Mean electronic permittivity after the shift: 8.40 ± 0.19; by ordering 8.36, 8.46
Most that the missing bands could add to it, by the sum rule: 0.56; by ordering 0.59, 0.52
Mean permittivity with no shift: 8.92; by ordering 8.87, 8.99
Mean index at 1064 nm: 3.022 ± 0.041; by ordering 3.013, 3.032
Birefringence at 1064 nm without local fields: 0.274 ± 0.008; by ordering 0.262, 0.290
Energy at which absorption first reaches 1 per µm (eV): 1.78 ± 0.21; by ordering 1.81, 1.75
Absorption 0.5 eV above the least direct gap (1/µm): 2.0 ± 1.3; by ordering 2.0, 2.0
Exciton's binding in the hydrogen model (meV): 33; by ordering 34, 32
Exciton's radius in the hydrogen model (Å): 26.0; by ordering 25.4, 26.7
Ideal solar efficiency of a 500 nm film (%): 20.1 ± 4.9; by ordering 19.2, 21.3
Solar limit of a perfect absorber with the same gap (%): 33.6 ± 0.1; by ordering 33.7, 33.6



Wall time and hardware
Rough PBE steps, only to start the orbitals (for the spectrum), in VASP at 600 eV, 40 atoms of F2-5 (P-1), 8 k-points, 260 bands: 778 s on 16 CPU cores (AMD EPYC)
r²SCAN+rVV10, self-consistent (for the spectrum), in VASP at 600 eV, 40 atoms of F2-5 (P-1), 8 k-points, 260 bands: 1203 s on 16 CPU cores (AMD EPYC)
r²SCAN+rVV10, dielectric function at the held density (for the spectrum), in VASP at 600 eV, 40 atoms of F2-5 (P-1), 2 k-points, 576 bands: 403 s on 16 CPU cores (AMD EPYC)
r²SCAN+rVV10, dielectric function at the held density (for the spectrum), in VASP at 600 eV, 40 atoms of F2-5 (P-1), 9 k-points, 576 bands: 1700 s on 16 CPU cores (AMD EPYC)
r²SCAN+rVV10, dipoles at single k-points at the held density (for the spectrum), in VASP at 600 eV, 40 atoms of F2-5 (P-1), 3 k-points, 272 bands: 805 s on 16 CPU cores (AMD EPYC)
Rough PBE steps, only to start the orbitals (for HSE06's gap), in VASP at 500 eV, 40 atoms of F2-5 (P-1), 4 k-points, 260 bands: 193 s on 16 CPU cores (AMD EPYC)
r²SCAN, self-consistent (for HSE06's gap), in VASP at 500 eV, 40 atoms of F2-5 (P-1), 4 k-points, 260 bands: 221 s on 16 CPU cores (AMD EPYC)
r²SCAN, continued with the band edges' points (for HSE06's gap), in VASP at 500 eV, 40 atoms of F2-5 (P-1), 5 k-points, 260 bands: 274 s on 16 CPU cores (AMD EPYC)
HSE06, self-consistent from converged r²SCAN orbitals (for HSE06's gap), in VASP at 500 eV, 40 atoms of F2-5 (P-1), 5 k-points, 272 bands: 5872 s on 16 CPU cores (AMD EPYC)
Rough PBE steps, only to start the orbitals (for the error bar of HSE06's gap), in VASP at 500 eV, 40 atoms of F2-5 (P-1), 2 k-points, 260 bands: 113 s on 16 CPU cores (AMD EPYC)
r²SCAN, self-consistent (for the error bar of HSE06's gap), in VASP at 500 eV, 40 atoms of F2-5 (P-1), 2 k-points, 260 bands: 154 s on 16 CPU cores (AMD EPYC)
r²SCAN, continued with the band edges' points (for the error bar of HSE06's gap), in VASP at 500 eV, 40 atoms of F2-5 (P-1), 3 k-points, 260 bands: 258 s on 16 CPU cores (AMD EPYC)
HSE06, self-consistent from converged r²SCAN orbitals (for the error bar of HSE06's gap), in VASP at 500 eV, 40 atoms of F2-5 (P-1), 3 k-points, 272 bands: 2260 s on 16 CPU cores (AMD EPYC)
Rough PBE steps, only to start the orbitals (for the spin–orbit change), in VASP at 500 eV, 40 atoms of F2-5 (P-1), 2 k-points, 260 bands: 157 s on 16 CPU cores (AMD EPYC)
r²SCAN, self-consistent (for the spin–orbit change), in VASP at 500 eV, 40 atoms of F2-5 (P-1), 2 k-points, 260 bands: 186 s on 16 CPU cores (AMD EPYC)
r²SCAN, continued with the band edges' points (for the spin–orbit change), in VASP at 500 eV, 40 atoms of F2-5 (P-1), 3 k-points, 260 bands: 293 s on 16 CPU cores (AMD EPYC)
Rough PBE steps, only to start the orbitals of spinors (for the spin–orbit change), in VASP at 500 eV, 40 atoms of F2-5 (P-1), 2 k-points, 520 bands: 1115 s on 16 CPU cores (AMD EPYC)
r²SCAN with spin–orbit coupling, self-consistent (for the spin–orbit change), in VASP at 500 eV, 40 atoms of F2-5 (P-1), 2 k-points, 520 bands: 1868 s on 16 CPU cores (AMD EPYC)
r²SCAN with spin–orbit coupling, continued with the band edges' points (for the spin–orbit change), in VASP at 500 eV, 40 atoms of F2-5 (P-1), 3 k-points, 520 bands: 1580 s on 16 CPU cores (AMD EPYC)
Rough PBE steps, only to start the orbitals (for the spectrum), in VASP at 600 eV, 20 atoms of F2-1 (P21/m), 16 k-points, 130 bands: 226 s on 16 CPU cores (AMD EPYC)
r²SCAN+rVV10, self-consistent (for the spectrum), in VASP at 600 eV, 20 atoms of F2-1 (P21/m), 16 k-points, 130 bands: 483 s on 16 CPU cores (AMD EPYC)
r²SCAN+rVV10, dielectric function at the held density (for the spectrum), in VASP at 600 eV, 20 atoms of F2-1 (P21/m), 16 k-points, 304 bands: 928 s on 16 CPU cores (AMD EPYC)
r²SCAN+rVV10, dielectric function at the held density (for the spectrum), in VASP at 600 eV, 20 atoms of F2-1 (P21/m), 35 k-points, 304 bands: 1770 s on 16 CPU cores (AMD EPYC)
r²SCAN+rVV10, dipoles at single k-points at the held density (for the spectrum), in VASP at 600 eV, 20 atoms of F2-1 (P21/m), 3 k-points, 144 bands: 184 s on 16 CPU cores (AMD EPYC)
Rough PBE steps, only to start the orbitals (for HSE06's gap), in VASP at 500 eV, 20 atoms of F2-1 (P21/m), 12 k-points, 130 bands: 80 s on 16 CPU cores (AMD EPYC)
r²SCAN, self-consistent (for HSE06's gap), in VASP at 500 eV, 20 atoms of F2-1 (P21/m), 12 k-points, 130 bands: 134 s on 16 CPU cores (AMD EPYC)
r²SCAN, continued with the band edges' points (for HSE06's gap), in VASP at 500 eV, 20 atoms of F2-1 (P21/m), 12 k-points, 130 bands: 185 s on 16 CPU cores (AMD EPYC)
HSE06, self-consistent from converged r²SCAN orbitals (for HSE06's gap), in VASP at 500 eV, 20 atoms of F2-1 (P21/m), 12 k-points, 132 bands: 5460 s on 16 CPU cores (AMD EPYC)
Rough PBE steps, only to start the orbitals (for the error bar of HSE06's gap), in VASP at 500 eV, 20 atoms of F2-1 (P21/m), 2 k-points, 130 bands: 23 s on 16 CPU cores (AMD EPYC)
r²SCAN, self-consistent (for the error bar of HSE06's gap), in VASP at 500 eV, 20 atoms of F2-1 (P21/m), 2 k-points, 130 bands: 36 s on 16 CPU cores (AMD EPYC)
r²SCAN, continued with the band edges' points (for the error bar of HSE06's gap), in VASP at 500 eV, 20 atoms of F2-1 (P21/m), 3 k-points, 132 bands: 70 s on 16 CPU cores (AMD EPYC)
HSE06, self-consistent from converged r²SCAN orbitals (for the error bar of HSE06's gap), in VASP at 500 eV, 20 atoms of F2-1 (P21/m), 3 k-points, 144 bands: 368 s on 16 CPU cores (AMD EPYC)
Rough PBE steps, only to start the orbitals (for the spin–orbit change), in VASP at 500 eV, 20 atoms of F2-1 (P21/m), 2 k-points, 130 bands: 22 s on 16 CPU cores (AMD EPYC)
r²SCAN, self-consistent (for the spin–orbit change), in VASP at 500 eV, 20 atoms of F2-1 (P21/m), 2 k-points, 130 bands: 48 s on 16 CPU cores (AMD EPYC)
r²SCAN, continued with the band edges' points (for the spin–orbit change), in VASP at 500 eV, 20 atoms of F2-1 (P21/m), 3 k-points, 132 bands: 63 s on 16 CPU cores (AMD EPYC)
Rough PBE steps, only to start the orbitals of spinors (for the spin–orbit change), in VASP at 500 eV, 20 atoms of F2-1 (P21/m), 2 k-points, 260 bands: 94 s on 16 CPU cores (AMD EPYC)
r²SCAN with spin–orbit coupling, self-consistent (for the spin–orbit change), in VASP at 500 eV, 20 atoms of F2-1 (P21/m), 2 k-points, 260 bands: 218 s on 16 CPU cores (AMD EPYC)
r²SCAN with spin–orbit coupling, continued with the band edges' points (for the spin–orbit change), in VASP at 500 eV, 20 atoms of F2-1 (P21/m), 3 k-points, 260 bands: 249 s on 16 CPU cores (AMD EPYC)

Further known sources of error: the limited number of empty bands.
